# Tests for magnetic moments: Sc2Ti3Si3H30

The nominal charges in Sc2Ti3Si3H30 are Sc +3, Ti +4, Si +4 and H -1.

Fixed total moments in r²SCAN, polymorph F3 (state F3-1). The parallel start kept small moments, so its end isn't the state with M = 0
M (μB a cell)  E (eV)        above that end (meV a cell)
0.95           -14196.30244  6.36
1.9            -14196.24449  64.31
3.8            -14195.85335  455.45
7.6            -14193.1976   3111.20
15.2           -14179.69794  16610.86

Fixed total moments in r²SCAN, polymorph S170. The parallel start kept small moments, so its end isn't the state with M = 0
M (μB a cell)  E (eV)        above that end (meV a cell)
0.95           -14195.87992  35.60
1.9            -14195.74499  170.53
3.8            -14195.14174  773.79
7.6            -14192.23324  3682.28
15.2           -14179.89971  16015.81

Our DFT code, spin-polarised r²SCAN, polymorph S172, seeded moments: parallel (some lines and columns)
Crystal: 38 atoms, lattice volume = 454.877 Å³
Starting moments: Σ|m| = 38 μB on 38 of 38 sites
SCF iter   1: F=-14183.958700 eV  dr2=2.65e1  M=2.959 μB ∫|m|=4.900 μB
SCF iter   2: F=-14189.461943 eV  dr2=1.70e1  M=2.000 μB ∫|m|=3.310 μB
SCF iter  20: F=-14196.212291 eV  dr2=4.43e-4  M=-0.001 μB ∫|m|=0.040 μB
SCF iter  39: F=-14196.212661 eV  dr2=2.03e-11  M=-0.000 μB ∫|m|=0.000 μB
SCF converged after 39 iterations
Magnetization: -0.0000 μB (50.0000 up, 50.0000 down)
Absolute magnetization: 0.0001 μB (∫|ρ↑−ρ↓|, with the PAW one-centre terms)
E sigma→0 (E₀):  -14196.212333 eV

Our DFT code, spin-polarised r²SCAN, polymorph S172, seeded moments: opposed 1 (some lines and columns)
Crystal: 38 atoms, lattice volume = 454.877 Å³
Starting moments: Σ|m| = 38 μB on 38 of 38 sites
SCF iter   1: F=-14182.283736 eV  dr2=2.60e1  M=0.001 μB ∫|m|=8.262 μB
SCF iter   2: F=-14187.628274 eV  dr2=1.54e1  M=0.384 μB ∫|m|=6.688 μB
SCF iter  17: F=-14196.211953 eV  dr2=7.81e-5  M=0.003 μB ∫|m|=0.152 μB
SCF iter  32: F=-14196.212661 eV  dr2=1.39e-10  M=-0.000 μB ∫|m|=0.000 μB
SCF converged after 32 iterations
Magnetization: -0.0000 μB (50.0000 up, 50.0000 down)
Absolute magnetization: 0.0001 μB (∫|ρ↑−ρ↓|, with the PAW one-centre terms)
E sigma→0 (E₀):  -14196.212333 eV

Our DFT code, spin-polarised r²SCAN, polymorph S172, seeded moments: opposed 2 (some lines and columns)
Crystal: 38 atoms, lattice volume = 454.877 Å³
Starting moments: Σ|m| = 38 μB on 38 of 38 sites
SCF iter   1: F=-14182.594366 eV  dr2=2.62e1  M=-0.045 μB ∫|m|=7.400 μB
SCF iter   2: F=-14187.779378 eV  dr2=1.58e1  M=-0.166 μB ∫|m|=5.880 μB
SCF iter  16: F=-14196.212000 eV  dr2=4.61e-5  M=-0.003 μB ∫|m|=0.147 μB
SCF iter  31: F=-14196.212661 eV  dr2=3.76e-12  M=-0.000 μB ∫|m|=0.000 μB
SCF converged after 31 iterations
Magnetization: -0.0000 μB (50.0000 up, 50.0000 down)
Absolute magnetization: 0.0001 μB (∫|ρ↑−ρ↓|, with the PAW one-centre terms)
E sigma→0 (E₀):  -14196.212333 eV

Fixed total moments in r²SCAN, polymorph S172
M (μB a cell)  E (eV)        above M = 0 (meV a cell)
0.95           -14196.0737   138.63
1.9            -14195.84764  364.69
3.8            -14195.02427  1188.07
7.6            -14191.69537  4516.96
15.2           -14179.64495  16567.38

Fixed total moments in r²SCAN, polymorph S31. The parallel start kept small moments, so its end isn't the state with M = 0
M (μB a cell)  E (eV)        above that end (meV a cell)
0.95           -14196.46042  49.60
1.9            -14196.28725  222.77
3.8            -14195.58373  926.29
7.6            -14192.19647  4313.56
15.2           -14177.98408  18525.94

Our DFT code, spin-polarised r²SCAN, polymorph F1 (state F1-1), seeded moments: parallel (some lines and columns)
Crystal: 38 atoms, lattice volume = 378.648 Å³
Starting moments: Σ|m| = 38 μB on 38 of 38 sites
SCF iter   1: F=-14177.211512 eV  dr2=2.88e1  M=3.740 μB ∫|m|=6.412 μB
SCF iter   2: F=-14189.335115 eV  dr2=1.70e1  M=2.304 μB ∫|m|=4.162 μB
SCF iter  32: F=-14196.994095 eV  dr2=6.68e-5  M=0.043 μB ∫|m|=1.049 μB
SCF iter  63: F=-14196.991827 eV  dr2=6.98e-8  M=0.006 μB ∫|m|=0.812 μB
SCF converged after 63 iterations
Magnetization: 0.0060 μB (50.0030 up, 49.9970 down)
Absolute magnetization: 0.8158 μB (∫|ρ↑−ρ↓|, with the PAW one-centre terms)
E sigma→0 (E₀):  -14196.991523 eV

Our DFT code, spin-polarised r²SCAN, polymorph F1 (state F1-1), seeded moments: opposed 1 (some lines and columns)
Crystal: 38 atoms, lattice volume = 378.648 Å³
Starting moments: Σ|m| = 38 μB on 38 of 38 sites
SCF iter   1: F=-14179.505401 eV  dr2=2.54e1  M=-0.397 μB ∫|m|=8.621 μB
SCF iter   2: F=-14188.336431 eV  dr2=1.45e1  M=-0.444 μB ∫|m|=6.522 μB
SCF iter  13: F=-14196.994763 eV  dr2=2.00e-3  M=-0.442 μB ∫|m|=1.119 μB
SCF iter  25: F=-14197.013502 eV  dr2=1.60e-7  M=-0.444 μB ∫|m|=1.889 μB
SCF converged after 25 iterations
Magnetization: -0.4444 μB (49.7778 up, 50.2222 down)
Absolute magnetization: 1.8954 μB (∫|ρ↑−ρ↓|, with the PAW one-centre terms)
E sigma→0 (E₀):  -14197.010480 eV

Our DFT code, spin-polarised r²SCAN, polymorph F1 (state F1-1), seeded moments: opposed 2 (some lines and columns)
Crystal: 38 atoms, lattice volume = 378.648 Å³
Starting moments: Σ|m| = 38 μB on 38 of 38 sites
SCF iter   1: F=-14179.681319 eV  dr2=2.53e1  M=-0.226 μB ∫|m|=7.981 μB
SCF iter   2: F=-14190.064217 eV  dr2=1.31e1  M=0.161 μB ∫|m|=5.979 μB
SCF iter  16: F=-14197.005039 eV  dr2=2.10e-3  M=0.000 μB ∫|m|=1.340 μB
SCF iter  31: F=-14197.006111 eV  dr2=8.62e-9  M=0.000 μB ∫|m|=1.314 μB
SCF converged after 31 iterations
Magnetization: 0.0000 μB (50.0000 up, 50.0000 down)
Absolute magnetization: 1.3346 μB (∫|ρ↑−ρ↓|, with the PAW one-centre terms)
E sigma→0 (E₀):  -14197.006110 eV

Our DFT code, spin-polarised r²SCAN, polymorph F2 (state F2-1), seeded moments: parallel (some lines and columns)
Crystal: 38 atoms, lattice volume = 384.965 Å³
Starting moments: Σ|m| = 38 μB on 38 of 38 sites
SCF iter   1: F=-14177.186855 eV  dr2=2.89e1  M=3.746 μB ∫|m|=6.429 μB
SCF iter   2: F=-14189.448021 eV  dr2=1.68e1  M=2.330 μB ∫|m|=4.188 μB
SCF iter  26: F=-14197.000435 eV  dr2=2.45e-4  M=0.117 μB ∫|m|=1.230 μB
SCF iter  50: F=-14196.995720 eV  dr2=1.26e-7  M=0.006 μB ∫|m|=0.846 μB
SCF converged after 50 iterations
Magnetization: 0.0064 μB (50.0032 up, 49.9968 down)
Absolute magnetization: 0.8497 μB (∫|ρ↑−ρ↓|, with the PAW one-centre terms)
E sigma→0 (E₀):  -14196.995403 eV

Our DFT code, spin-polarised r²SCAN, polymorph F2 (state F2-1), seeded moments: opposed 1 (some lines and columns)
Crystal: 38 atoms, lattice volume = 384.965 Å³
Starting moments: Σ|m| = 38 μB on 38 of 38 sites
SCF iter   1: F=-14179.433969 eV  dr2=2.56e1  M=-0.402 μB ∫|m|=8.644 μB
SCF iter   2: F=-14188.151751 eV  dr2=1.48e1  M=-0.444 μB ∫|m|=6.546 μB
SCF iter  13: F=-14196.997809 eV  dr2=2.58e-3  M=-0.442 μB ∫|m|=1.125 μB
SCF iter  25: F=-14197.017194 eV  dr2=1.60e-7  M=-0.444 μB ∫|m|=1.893 μB
SCF converged after 25 iterations
Magnetization: -0.4444 μB (49.7778 up, 50.2222 down)
Absolute magnetization: 1.8994 μB (∫|ρ↑−ρ↓|, with the PAW one-centre terms)
E sigma→0 (E₀):  -14197.014123 eV

Our DFT code, spin-polarised r²SCAN, polymorph F2 (state F2-1), seeded moments: opposed 2 (some lines and columns)
Crystal: 38 atoms, lattice volume = 384.965 Å³
Starting moments: Σ|m| = 38 μB on 38 of 38 sites
SCF iter   1: F=-14180.020176 eV  dr2=2.54e1  M=0.250 μB ∫|m|=8.129 μB
SCF iter   2: F=-14190.109540 eV  dr2=1.33e1  M=0.444 μB ∫|m|=6.092 μB
SCF iter  19: F=-14197.009793 eV  dr2=6.02e-6  M=0.000 μB ∫|m|=1.301 μB
SCF iter  37: F=-14197.009938 eV  dr2=4.22e-10  M=0.000 μB ∫|m|=1.319 μB
SCF converged after 37 iterations
Magnetization: 0.0000 μB (50.0000 up, 50.0000 down)
Absolute magnetization: 1.3389 μB (∫|ρ↑−ρ↓|, with the PAW one-centre terms)
E sigma→0 (E₀):  -14197.009938 eV

Our DFT code, spin-polarised r²SCAN, polymorph S147, seeded moments: parallel (some lines and columns)
Crystal: 38 atoms, lattice volume = 444.842 Å³
Starting moments: Σ|m| = 38 μB on 38 of 38 sites
SCF iter   1: F=-14184.119303 eV  dr2=2.63e1  M=3.001 μB ∫|m|=4.926 μB
SCF iter   2: F=-14189.458568 eV  dr2=1.70e1  M=2.006 μB ∫|m|=3.308 μB
SCF iter  19: F=-14196.193802 eV  dr2=1.65e-3  M=-0.001 μB ∫|m|=0.070 μB
SCF iter  37: F=-14196.194653 eV  dr2=4.52e-11  M=-0.000 μB ∫|m|=0.000 μB
SCF converged after 37 iterations
Magnetization: -0.0000 μB (50.0000 up, 50.0000 down)
Absolute magnetization: 0.0001 μB (∫|ρ↑−ρ↓|, with the PAW one-centre terms)
E sigma→0 (E₀):  -14196.194295 eV

Our DFT code, spin-polarised r²SCAN, polymorph S147, seeded moments: opposed 1 (some lines and columns)
Crystal: 38 atoms, lattice volume = 444.842 Å³
Starting moments: Σ|m| = 38 μB on 38 of 38 sites
SCF iter   1: F=-14182.389821 eV  dr2=2.58e1  M=0.000 μB ∫|m|=8.254 μB
SCF iter   2: F=-14187.734140 eV  dr2=1.52e1  M=0.393 μB ∫|m|=6.688 μB
SCF iter  17: F=-14196.193789 eV  dr2=6.21e-5  M=0.004 μB ∫|m|=0.174 μB
SCF iter  32: F=-14196.194653 eV  dr2=9.25e-12  M=-0.000 μB ∫|m|=0.000 μB
SCF converged after 32 iterations
Magnetization: -0.0000 μB (50.0000 up, 50.0000 down)
Absolute magnetization: 0.0001 μB (∫|ρ↑−ρ↓|, with the PAW one-centre terms)
E sigma→0 (E₀):  -14196.194295 eV

Our DFT code, spin-polarised r²SCAN, polymorph S147, seeded moments: opposed 2 (some lines and columns)
Crystal: 38 atoms, lattice volume = 444.842 Å³
Starting moments: Σ|m| = 38 μB on 38 of 38 sites
SCF iter   1: F=-14182.839754 eV  dr2=2.57e1  M=0.655 μB ∫|m|=6.916 μB
SCF iter   2: F=-14185.915681 eV  dr2=1.77e1  M=0.752 μB ∫|m|=5.327 μB
SCF iter  29: F=-14196.194082 eV  dr2=1.36e-3  M=0.001 μB ∫|m|=0.029 μB
SCF iter  57: F=-14196.194653 eV  dr2=1.88e-9  M=-0.000 μB ∫|m|=0.000 μB
SCF converged after 57 iterations
Magnetization: -0.0000 μB (50.0000 up, 50.0000 down)
Absolute magnetization: 0.0001 μB (∫|ρ↑−ρ↓|, with the PAW one-centre terms)
E sigma→0 (E₀):  -14196.194295 eV

Fixed total moments in r²SCAN, polymorph S147
M (μB a cell)  E (eV)        above M = 0 (meV a cell)
0.95           -14196.06435  129.94
1.9            -14195.84053  353.76
3.8            -14195.02225  1172.04
7.6            -14191.69407  4500.22
15.2           -14179.62756  16566.74

Fixed total moments in r²SCAN, polymorph S23. The parallel start kept small moments, so its end isn't the state with M = 0
M (μB a cell)  E (eV)        above that end (meV a cell)
0.95           -14196.44431  71.33
1.9            -14196.21791  297.73
3.8            -14195.39352  1122.11
7.6            -14192.12028  4395.35
15.2           -14177.82393  18691.71

Fixed total moments in r²SCAN, polymorph S28. The parallel start kept small moments, so its end isn't the state with M = 0
M (μB a cell)  E (eV)        above that end (meV a cell)
0.95           -14196.29742  19.77
1.9            -14196.21756  99.62
3.8            -14195.49783  819.36
7.6            -14192.40116  3916.03
15.2           -14178.64887  17668.31

Fixed total moments in r²SCAN, polymorph S34. The parallel start kept small moments, so its end isn't the state with M = 0
M (μB a cell)  E (eV)        above that end (meV a cell)
0.95           -14196.48738  84.84
1.9            -14196.25317  319.06
3.8            -14195.52915  1043.07
7.6            -14192.15885  4413.37
15.2           -14177.76504  18807.19

Fixed total moments in r²SCAN, polymorph S50. The parallel start kept small moments, so its end isn't the state with M = 0
M (μB a cell)  E (eV)        above that end (meV a cell)
0.95           -14196.05335  25.42
1.9            -14195.97524  103.53
3.8            -14195.3109   767.87
7.6            -14192.12587  3952.90
15.2           -14178.98135  17097.42
